# The study of a defect in HSE06 for F1-1: MgHg2B12O21

Its self-consistent runs, the preliminary ones and those for corrections included. Energies and band edges depend on the cutoff and k-points, and different programs and functionals share no zero. A gap that is reported also takes in k-points off these meshes
| Program | Functional | Cutoff (eV) | Cell | Å³/atom | k-points | Energy (eV) | Band edges on its mesh (eV) | Pressure (GPa) | Largest force (eV/Å) |
| --- | --- | --- | --- | --- | --- | --- | --- | --- | --- |
| Our DFT code | r2scan+rvv10 | 500 | Mg1Hg2B12O21 | 10.569 | 19 | −43415.84997 | 4.0989 6.8526 | 0.227 | 0.0882 |
| Our DFT code | r2scan+rvv10 | 500 | Mg1Hg2B12O21 | 10.572 | 19 | −43415.85141 | 4.0962 6.8388 | −0.004 | 0.0048 |
| Our DFT code | r2scan+rvv10 | 500 | Mg1Hg2B12O21 | 10.572 | 58 | −43415.85138 | 4.0962 6.8389 | −0.003 | 0.0045 |
| Our DFT code | r2scan (the frozen core as stored) | 500 | Mg1Hg2B12O21 | 10.572 | 19 | −43430.28959 | 4.1043 6.8756 | 0.762 | 0.0757 |
| Our DFT code | r2scan (the frozen core as stored) | 500 | Mg1Hg2B12O21 | 10.572 | 58 | −43430.28957 | 4.1043 6.8756 | 0.762 | 0.0757 |
| Our DFT code | r2scan (the frozen core as stored) | 500 | Mg1Hg2B12O21 | 10.572 | 58 | −43430.28957 | 4.1043 6.8756 |  |  |
| Our DFT code | hse06 (the frozen core as stored) | 500 | Mg1Hg2B12O21 | 10.572 | 14 | −43369.51358 | 3.3471 7.3102 |  |  |
| Our DFT code | r2scan (the frozen core as stored) | 500 | Mg1Hg2B12O21 | 10.572 | 26 | −43430.28959 | 4.1043 6.8756 | 0.762 | 0.0758 |
| VASP | r2scan | 420 | Mg1Hg2B12O21 | 10.572 | 26 | −400.66178 |  | −1.124 | 0.1264 |
| VASP | r2scan+rvv10 | 420 | Mg1Hg2B12O21 | 10.572 | 26 | −395.34163 |  | −1.949 | 0.1361 |
| Our DFT code | r2scan | 500 | Mg1Hg2B12O21 | 10.572 | 19 | −43430.24607 | 4.1072 6.8795 | 0.865 | 0.0595 |
| Our DFT code | r2scan | 500 | Mg1Hg2B12O21 | 10.572 | 58 | −43430.24604 | 4.1072 6.8795 | 0.865 | 0.0595 |
| Our DFT code | r2scan | 500 | Mg1Hg2B12O21 | 10.572 | 19 | −43430.24607 | 4.1072 6.8795 |  |  |
| Our DFT code | r2scan | 500 | Mg1Hg2B12O21 | 10.572 | 23 | −43430.24599 | 4.1072 6.8795 |  |  |

Its other runs
| Program | Run | Functional | Cutoff or basis | Atoms | k-mesh | Charge | Energy (eV) | Levels round the gap (eV) |
| --- | --- | --- | --- | --- | --- | --- | --- | --- |
| VASP | supercell | pbesol | 420 eV | 108 | one point |  | −829.11623 | 0.592 0.674 3.205 3.560 |
| VASP | supercell | pbesol | 420 eV | 108 | one point | -1 | −825.04080 | 0.642 0.741 3.145 3.492 |
| VASP | supercell | pbesol | 420 eV | 108 | one point | +1 | −826.10590 | 0.184 0.293 0.387 2.994 |
| VASP | supercell | pbesol | 420 eV | 108 | one point | +1 | −826.10857 | 0.184 0.295 0.392 2.991 |
| VASP | supercell | pbesol | 420 eV | 108 | one point | +1 | −826.09355 | 0.171 0.300 0.388 2.954 |
| VASP | supercell | pbesol | 420 eV | 108 | one point | +1 | −826.16661 | 0.147 0.274 2.992 3.343; 0.183 0.287 0.414 0.522 |
| VASP | supercell | pbesol | 420 eV | 108 | one point |  | −825.69409 | 0.343 0.434 3.064 3.404; 0.363 0.507 0.589 3.088 |
| VASP | supercell | pbesol | 420 eV | 108 | one point |  | −825.69868 | 0.350 0.441 3.062 3.397; 0.363 0.514 0.598 3.085 |
| VASP | supercell | r2scan+rvv10 | 420 eV | 108 | one point |  | −1186.09379 | 0.313 0.402 3.299 3.664 |
| VASP | supercell | r2scan+rvv10 | 420 eV | 108 | one point | -1 | −1179.88286 | 0.366 0.459 3.228 3.587 |
| VASP | supercell | r2scan+rvv10 | 420 eV | 108 | one point | +1 | −1180.58575 | −0.177 0.014 3.046 3.417; −0.055 0.099 0.266 0.379 |
| VASP | supercell | r2scan+rvv10 | 420 eV | 108 | one point |  | −1180.30275 | 0.016 0.148 3.148 3.496; 0.125 0.290 0.383 3.179 |
| VASP | supercell distorted for a carrier | pbesol | 420 eV | 108 | one point | -1 | −824.12488 | 1.314 2.196 3.097 3.543 |
| VASP | supercell distorted for a carrier | pbesol | 420 eV | 108 | one point | -1 | −823.91755 | 1.498 2.417 3.023 3.402 |
| VASP | supercell distorted for a carrier | pbesol | 420 eV | 108 | one point | -1 | −824.09056 | 1.325 2.226 3.102 3.565 |
| VASP | supercell distorted for a carrier | pbesol | 420 eV | 108 | one point | -1 | −824.08755 | 1.321 2.236 3.091 3.550 |
| VASP | supercell distorted for a carrier | pbesol | 420 eV | 108 | one point | -1 | −824.11652 | 1.307 2.208 3.100 3.560 |
| VASP | supercell distorted for a carrier | r2scan+rvv10 | 420 eV | 108 | one point | -1 | −1178.90620 | 1.131 2.027 3.166 3.665 |
| VASP | supercell distorted for a carrier | r2scan+rvv10 | 420 eV | 108 | one point | -1 | −1178.67539 | 1.396 2.317 3.083 3.472 |
| VASP | supercell | pbesol | 420 eV | 108 | one point | -1 | −825.03992 | 0.630 0.734 3.148 3.493 |
| VASP | supercell | pbesol | 420 eV | 108 | one point | -1 | −825.04001 | 0.625 0.722 3.145 3.488 |
| VASP | supercell | hse06 | 420 eV | 108 | one point | -1 | −957.93093 | −0.427 −0.299 3.692 4.066 |
| VASP | supercell | hse06 | 420 eV | 108 | one point |  | −961.83776 | −0.472 −0.371 3.765 4.145 |
| VASP | supercell | hse06 | 420 eV | 108 | one point |  | −958.07540 | −0.511 −0.352 3.639 4.023; −0.511 −0.351 1.134 3.649 |
